# Optical properties: NaZn2AsSe, polymorph S233

The nominal charges in NaZn2AsSe are Na +1, Zn +2, As -3 and Se -2.

Optical properties of NaZn2AsSe in polymorph S233
Structure: S233 (P63mc), 10 atoms
Method: independent electrons in r²SCAN+rVV10, shifted by 0.38 eV to HSE06's gap
Left out: excitons, local fields (not in the ±; a field response has them), transitions that need a phonon, spin–orbit coupling in the spectrum, bands over 25 eV up
Not converged: absorption just above the light bands' edge (too low), and so its onset and a film's efficiency


VASP, static dielectric tensor before the shift
     E(ev)        X           Y           Z          XY          YZ          ZX
     0.00000     8.39731     8.39731     6.57662     0.00000    -0.00000     0.00000

VASP, HSE06's levels at the band edges (eV)
 k-point     1 :       0.0000    0.0000    0.0000
  band No.  band energies     occupation
     51       2.5774      2.00000
     52       2.5774      2.00000
     53       3.9631      0.00000
     54       4.9481      0.00000

Direct transitions in r²SCAN+rVV10, with oscillator strengths f along x, y, z
lowest: 1.008 eV at Γ, (As p 65%, Zn p 16% and Zn d 14%) → (Zn s 41%, Se s 31% and As s 12%), f = 3.4986, 3.4987, 0.0000

First and highest prominent peaks of the mean ε₂ below 11 eV
5.16 eV: 16.39, Se p → Zn s 12% and As p → Zn s 10%

Colour of daylight after 10 µm (CIELAB)
after the shift: L* 0, a* 0, b* 0
with no shift: L* 0, a* 0, b* 0

Values (± is the change between k-meshes, and at least the last digit)
Gap in r²SCAN+rVV10 (eV): 1.01
Gap in HSE06 (eV): 1.39 ± 0.07
Least direct gap after the shift (eV): 1.39 ± 0.07
Gap in HSE06 with r²SCAN's spin–orbit change (eV): 1.30 ± 0.07
Mean electronic permittivity after the shift: 7.27 ± 0.11
Most that the missing bands could add to it, by the sum rule: 0.65
Mean permittivity with no shift: 7.79
Mean index at 1064 nm: 2.773 ± 0.024
Birefringence at 1064 nm without local fields: 0.344 ± 0.022
Energy at which absorption first reaches 1 per µm (eV): 1.79 ± 0.14
Absorption 0.5 eV above the least direct gap (1/µm): 1.5 ± 0.6
Exciton's binding in the hydrogen model (meV): 26
Exciton's radius in the hydrogen model (Å): 38.0
Ideal solar efficiency of a 500 nm film (%): 20.0 ± 1.5
Solar limit of a perfect absorber with the same gap (%): 33.5 ± 0.9



Further known sources of error: the limited number of empty bands.
